# Ordering by a cluster expansion and Monte Carlo: Fe5Ni4O2F14

DFT here is VASP in r²SCAN+rVV10.

## The cells

The lattice of Fe5Ni4O2F14 (F2), in its primitive cell (Å, degrees and fractional coordinates), with the shared sites' fillings O 0.125, F 0.875; Fe 0.556, Ni 0.444
P-1; a 5.609, b 5.885, c 9.343, α 78.4, β 87.1, γ 71.4
O/F 0.211 0.320 0.487
O/F 0.516 0.961 0.725
Fe/Ni 0.752 0.155 0.734
Fe/Ni 0.044 0.251 0.978
Fe/Ni 0.248 0.845 0.266
Fe/Ni 0.873 0.433 0.381
Fe/Ni 0.956 0.749 0.022
Fe/Ni 0.414 0.708 0.854
Fe/Ni 0.586 0.292 0.146
Fe/Ni 0.127 0.567 0.619
Fe/Ni 0.500 0.000 0.500
O/F 0.789 0.680 0.513
O/F 0.996 0.676 0.233
O/F 0.966 0.183 0.212
O/F 0.271 0.442 0.014
O/F 0.004 0.324 0.767
O/F 0.460 0.460 0.730
O/F 0.729 0.558 0.986
O/F 0.753 0.186 0.516
O/F 0.247 0.814 0.484
O/F 0.484 0.039 0.275
O/F 0.258 0.903 0.025
O/F 0.034 0.817 0.788
O/F 0.742 0.097 0.975
O/F 0.540 0.540 0.270

The last line of VASP's OSZICAR on the fine mesh, in eV for the primitive cell
F2-1, 25 atoms: 1 F= -.22938812E+03 E0= -.22938812E+03  d E =-.380481E-31  mag=    28.0000
O2, 25 atoms: 1 F= -.22922775E+03 E0= -.22922775E+03  d E =-.517581E-24  mag=    28.0000
O3, 25 atoms: 1 F= -.22916068E+03 E0= -.22916068E+03  d E =-.554787E-13  mag=    28.0000
F2-57, 50 atoms: 1 F= -.45830417E+03 E0= -.45830417E+03  d E =-.671666E-12  mag=    56.0000
F2-226, 50 atoms: 1 F= -.45827583E+03 E0= -.45827193E+03  d E =-.780100E-02  mag=    56.0011
O6, 25 atoms: 1 F= -.22913315E+03 E0= -.22913315E+03  d E =-.546377E-11  mag=    28.0000
O7, 25 atoms: 1 F= -.22912529E+03 E0= -.22912529E+03  d E =-.848510E-15  mag=    28.0000
O8, 25 atoms: 1 F= -.22911951E+03 E0= -.22911951E+03  d E =-.870591E-14  mag=    28.0000
O9, 25 atoms: 1 F= -.22907770E+03 E0= -.22907770E+03  d E =-.135322E-11  mag=    28.0000
O10, 25 atoms: 1 F= -.22905064E+03 E0= -.22905063E+03  d E =-.120495E-04  mag=    28.0000
O11, 25 atoms: 1 F= -.22904000E+03 E0= -.22904000E+03  d E =-.683764E-12  mag=    28.0000
O12, 25 atoms: 1 F= -.22901632E+03 E0= -.22901632E+03  d E =-.281831E-15  mag=    28.0000
F2-640, 50 atoms: 1 F= -.45802364E+03 E0= -.45802057E+03  d E =-.613119E-02  mag=    56.0000
O14, 25 atoms: 1 F= -.22898155E+03 E0= -.22898155E+03  d E =-.174465E-24  mag=    28.0000
O15, 25 atoms: 1 F= -.22896369E+03 E0= -.22896369E+03  d E =-.122570E-12  mag=    28.0000
O16, 25 atoms: 1 F= -.22895964E+03 E0= -.22895964E+03  d E =-.276361E-21  mag=    28.0000
O17, 25 atoms: 1 F= -.22888036E+03 E0= -.22888036E+03  d E =-.756690E-09  mag=    28.0000
O18, 25 atoms: 1 F= -.22880978E+03 E0= -.22880978E+03  d E =-.275914E-11  mag=    28.0000
O19, 25 atoms: 1 F= -.22876059E+03 E0= -.22876059E+03  d E =-.329522E-05  mag=    27.9995
O20, 25 atoms: 1 F= -.22875341E+03 E0= -.22875341E+03  d E =-.774967E-13  mag=    28.0000
O21, 25 atoms: 1 F= -.22870113E+03 E0= -.22870113E+03  d E =-.370388E-05  mag=    28.0000
O22, 25 atoms: 1 F= -.22858215E+03 E0= -.22858215E+03  d E =-.519417E-05  mag=    28.0000
O23, 25 atoms: 1 F= -.22845545E+03 E0= -.22845545E+03  d E =-.140506E-06  mag=    27.9994
O24, 25 atoms: 1 F= -.22842247E+03 E0= -.22842245E+03  d E =-.307432E-04  mag=    28.0000
O25, 25 atoms: 1 F= -.22837652E+03 E0= -.22837649E+03  d E =-.516064E-04  mag=    28.0000
O26, 25 atoms: 1 F= -.22836006E+03 E0= -.22836006E+03  d E =-.212030E-15  mag=    28.0000
O27, 25 atoms: 1 F= -.22826440E+03 E0= -.22826409E+03  d E =-.609239E-03  mag=    28.0000
O28, 25 atoms: 1 F= -.22825982E+03 E0= -.22825982E+03  d E =-.944453E-18  mag=    28.0000
O29, 25 atoms: 1 F= -.22825063E+03 E0= -.22824899E+03  d E =-.327885E-02  mag=    28.0000
O30, 25 atoms: 1 F= -.22813538E+03 E0= -.22813538E+03  d E =-.192339E-13  mag=    28.0000
O31, 25 atoms: 1 F= -.22811554E+03 E0= -.22811551E+03  d E =-.522402E-04  mag=    28.0001
O32, 25 atoms: 1 F= -.22804361E+03 E0= -.22804360E+03  d E =-.160297E-04  mag=    28.0000

Orderings in DFT, in meV per atom from the lowest. Those without an earlier name are named O with their rank
| Ordering | Atoms | Space group | Volume (Å³/atom) | Gap in r²SCAN+rVV10 (eV) | DFT | Predicted with it left out |
| --- | --- | --- | --- | --- | --- | --- |
| F2-1 | 25 | P-1 | 11.45 | 0.688 | 0.00 | 6.02 |
| O2 | 25 | P1 | 11.38 | 0.444 | 6.41 | 7.24 |
| O3 | 25 | P1 | 11.31 | 0.319 | 9.10 | 6.56 |
| F2-57 | 50 | P1 | 11.44 | 0.290 | 9.44 | 9.67 |
| F2-226 | 50 | P1 | 11.37 | 0.246 | 10.09 | 10.86 |
| O6 | 25 | P1 | 11.31 | 0.288 | 10.20 | 11.61 |
| O7 | 25 | P1 | 11.34 | 0.314 | 10.51 | 13.55 |
| O8 | 25 | P1 | 11.32 | 0.308 | 10.74 | 4.69 |
| O9 | 25 | P1 | 11.28 | 0.413 | 12.42 | 19.94 |
| O10 | 25 | P1 | 11.33 | 0.122 | 13.50 | 13.39 |
| O11 | 25 | P1 | 11.38 | 0.282 | 13.92 | 12.26 |
| O12 | 25 | P1 | 11.36 | 0.314 | 14.87 | 15.68 |
| F2-640 | 50 | P1 | 11.35 | 0.272 | 15.11 | 15.76 |
| O14 | 25 | P1 | 11.35 | 0.453 | 16.26 | 12.98 |
| O15 | 25 | P1 | 11.32 | 0.295 | 16.98 | 19.75 |
| O16 | 25 | P1 | 11.21 | 0.606 | 17.14 | 19.39 |
| O17 | 25 | P1 | 11.27 | 0.221 | 20.31 | 18.98 |
| O18 | 25 | P1 | 11.38 | 0.273 | 23.13 | 28.56 |
| O19 | 25 | P1 | 11.32 | 0.135 | 25.10 | 24.12 |
| O20 | 25 | P1 | 11.27 | 0.384 | 25.39 | 24.25 |
| O21 | 25 | P1 | 11.29 | 0.145 | 27.48 | 24.22 |
| O22 | 25 | P1 | 11.38 | 0.135 | 32.24 | 31.03 |
| O23 | 25 | P1 | 11.24 | 0.182 | 37.31 | 40.62 |
| O24 | 25 | P1 | 11.45 | 0.116 | 38.63 | 40.55 |
| O25 | 25 | P1 | 11.44 | 0.105 | 40.47 | 43.05 |
| O26 | 25 | P1 | 11.40 | 0.344 | 41.12 | 36.18 |
| O27 | 25 | P1 | 11.29 | 0.076 | 44.96 | 46.20 |
| O28 | 25 | P1 | 11.42 | 0.346 | 45.13 | 33.74 |
| O29 | 25 | P1 | 11.38 | 0.025 | 45.57 | 47.27 |
| O30 | 25 | P1 | 11.29 | 0.457 | 50.11 | 44.00 |
| O31 | 25 | P1 | 11.37 | 0.121 | 50.90 | 45.05 |
| O32 | 25 | P1 | 11.24 | 0.128 | 53.78 | 61.78 |

## The lowest new orderings as DFT relaxed them

O2: a 5.728, b 5.794, c 9.236, α 79.7, β 87.2, γ 70.7
F 0.202 0.312 0.482
F 0.514 0.977 0.723
Ni 0.743 0.165 0.748
Fe 0.037 0.229 0.989
Ni 0.255 0.829 0.254
Ni 0.871 0.422 0.376
Ni 0.970 0.767 0.014
Fe 0.414 0.730 0.876
Fe 0.604 0.261 0.127
Fe 0.125 0.579 0.623
Fe 0.501 0.004 0.497
F 0.784 0.682 0.508
F 0.989 0.669 0.236
F 0.974 0.169 0.241
F 0.253 0.437 0.014
F 0.999 0.343 0.760
F 0.465 0.493 0.733
F 0.752 0.574 0.989
F 0.749 0.194 0.526
F 0.253 0.800 0.474
F 0.487 0.018 0.274
O 0.252 0.891 0.037
F 0.032 0.829 0.776
O 0.744 0.107 0.963
F 0.542 0.506 0.270
Energy 6.41 meV per atom.

O3: a 5.567, b 5.815, c 9.313, α 79.9, β 87.7, γ 72.3
F 0.220 0.322 0.495
F 0.498 0.983 0.718
Fe 0.750 0.174 0.738
Ni 0.033 0.235 0.988
Ni 0.251 0.841 0.245
Fe 0.877 0.428 0.377
Fe 0.956 0.732 0.007
Fe 0.450 0.735 0.885
Ni 0.598 0.295 0.134
Ni 0.133 0.584 0.626
Fe 0.498 0.001 0.493
F 0.794 0.688 0.521
F 0.991 0.666 0.240
F 0.960 0.167 0.227
F 0.278 0.405 0.023
F 0.023 0.333 0.769
F 0.470 0.493 0.733
O 0.744 0.527 0.002
F 0.760 0.189 0.517
F 0.246 0.812 0.468
F 0.489 0.034 0.267
O 0.226 0.892 0.026
F 0.022 0.838 0.760
F 0.717 0.091 0.971
F 0.523 0.520 0.279
Energy 9.10 meV per atom.

O6: a 5.573, b 5.821, c 9.270, α 80.6, β 87.3, γ 72.4
F 0.221 0.322 0.496
F 0.498 0.991 0.721
Ni 0.746 0.170 0.739
Ni 0.031 0.238 0.984
Fe 0.258 0.839 0.242
Fe 0.879 0.425 0.380
Fe 0.957 0.731 0.007
Fe 0.449 0.729 0.880
Ni 0.601 0.297 0.133
Ni 0.130 0.584 0.628
Fe 0.499 0.003 0.495
F 0.793 0.692 0.523
F 0.989 0.661 0.241
F 0.959 0.175 0.225
F 0.279 0.404 0.022
F 0.011 0.329 0.765
F 0.466 0.492 0.731
O 0.741 0.531 0.000
F 0.760 0.191 0.524
F 0.244 0.813 0.471
F 0.503 0.037 0.268
O 0.228 0.895 0.023
F 0.018 0.837 0.763
F 0.723 0.094 0.961
F 0.528 0.509 0.285
Energy 10.20 meV per atom.

O7: a 5.641, b 5.843, c 9.214, α 80.2, β 87.5, γ 71.4
F 0.208 0.310 0.480
F 0.501 0.966 0.730
Fe 0.745 0.165 0.755
Fe 0.040 0.230 0.983
Ni 0.256 0.836 0.251
Ni 0.873 0.421 0.376
Ni 0.962 0.769 0.016
Ni 0.404 0.721 0.875
Fe 0.597 0.267 0.130
Fe 0.132 0.581 0.620
Fe 0.501 0.996 0.503
F 0.785 0.679 0.508
F 0.991 0.666 0.236
F 0.973 0.173 0.238
F 0.255 0.449 0.008
F 0.018 0.343 0.758
F 0.473 0.501 0.726
F 0.741 0.569 0.984
F 0.755 0.190 0.529
F 0.247 0.807 0.471
F 0.493 0.018 0.278
O 0.245 0.899 0.034
F 0.045 0.819 0.781
O 0.731 0.101 0.970
F 0.539 0.512 0.270
Energy 10.51 meV per atom.

O8: a 5.613, b 5.744, c 9.438, α 78.2, β 86.9, γ 71.9
F 0.214 0.320 0.492
F 0.510 0.954 0.736
Ni 0.749 0.149 0.755
Ni 0.032 0.270 0.981
Fe 0.255 0.833 0.263
Fe 0.871 0.416 0.378
Ni 0.978 0.761 0.019
Fe 0.400 0.687 0.869
Fe 0.573 0.270 0.114
Ni 0.121 0.574 0.624
Fe 0.499 0.997 0.510
F 0.791 0.685 0.516
F 0.977 0.674 0.237
F 0.978 0.170 0.227
O 0.253 0.460 0.004
F 0.008 0.326 0.764
F 0.462 0.465 0.718
F 0.735 0.584 0.984
F 0.754 0.189 0.533
F 0.243 0.813 0.481
F 0.495 0.031 0.286
F 0.281 0.922 0.031
F 0.034 0.822 0.759
O 0.771 0.101 0.970
F 0.530 0.513 0.260
Energy 10.74 meV per atom.

O9: a 5.584, b 5.763, c 9.331, α 80.6, β 89.9, γ 72.3
F 0.230 0.329 0.483
F 0.518 0.963 0.719
Fe 0.765 0.153 0.764
Fe 0.980 0.255 0.956
Ni 0.248 0.849 0.264
Fe 0.875 0.421 0.382
Ni 0.936 0.742 0.026
Fe 0.424 0.705 0.871
Fe 0.590 0.284 0.125
Ni 0.143 0.583 0.615
Ni 0.512 0.007 0.502
F 0.802 0.693 0.514
F 0.996 0.667 0.242
F 0.963 0.167 0.239
F 0.238 0.439 0.008
F 0.043 0.325 0.744
F 0.480 0.477 0.716
O 0.722 0.551 0.990
F 0.764 0.187 0.529
F 0.258 0.827 0.479
F 0.492 0.036 0.283
F 0.231 0.913 0.039
F 0.061 0.810 0.772
O 0.717 0.074 0.979
F 0.524 0.530 0.270
Energy 12.42 meV per atom.

O10: a 5.533, b 5.762, c 9.486, α 79.5, β 87.3, γ 72.3
F 0.206 0.314 0.486
F 0.494 0.949 0.721
Fe 0.749 0.145 0.753
Fe 0.050 0.270 0.981
Fe 0.254 0.836 0.268
Ni 0.870 0.414 0.380
Ni 0.971 0.764 0.029
Fe 0.389 0.699 0.865
Fe 0.578 0.277 0.121
Ni 0.119 0.571 0.615
Ni 0.500 0.996 0.504
F 0.784 0.674 0.511
F 0.987 0.665 0.243
F 0.975 0.167 0.243
O 0.260 0.470 0.005
F 0.005 0.335 0.757
F 0.454 0.455 0.720
F 0.724 0.601 0.977
F 0.744 0.180 0.525
F 0.254 0.809 0.483
F 0.501 0.036 0.290
F 0.290 0.910 0.042
F 0.033 0.823 0.747
O 0.779 0.107 0.977
F 0.540 0.520 0.267
Energy 13.50 meV per atom.

O11: a 5.613, b 5.808, c 9.379, α 79.3, β 88.1, γ 71.3
F 0.214 0.307 0.486
F 0.525 0.958 0.717
Ni 0.760 0.147 0.745
Ni 0.007 0.273 0.978
Fe 0.263 0.840 0.260
Ni 0.880 0.411 0.381
Fe 0.876 0.770 0.039
Fe 0.408 0.708 0.868
Fe 0.587 0.285 0.118
Fe 0.134 0.570 0.620
Ni 0.511 0.995 0.502
F 0.792 0.673 0.506
F 0.011 0.650 0.245
F 0.975 0.169 0.234
F 0.235 0.458 0.015
F 0.018 0.325 0.761
F 0.479 0.464 0.722
O 0.710 0.561 0.990
F 0.760 0.175 0.524
F 0.262 0.812 0.482
F 0.493 0.048 0.284
F 0.261 0.934 0.029
F 0.060 0.827 0.763
O 0.749 0.108 0.962
F 0.542 0.518 0.274
Energy 13.92 meV per atom.

O12: a 5.556, b 5.872, c 9.352, α 78.6, β 88.0, γ 71.8
F 0.217 0.309 0.486
F 0.517 0.955 0.719
Fe 0.760 0.136 0.754
Ni 0.016 0.269 0.982
Fe 0.260 0.851 0.255
Ni 0.877 0.416 0.380
Fe 0.868 0.773 0.038
Fe 0.403 0.701 0.868
Ni 0.594 0.308 0.124
Ni 0.135 0.561 0.619
Fe 0.510 0.993 0.496
F 0.793 0.670 0.513
F 1.000 0.671 0.248
F 0.965 0.193 0.228
F 0.242 0.459 0.023
F 0.030 0.310 0.763
F 0.466 0.456 0.722
O 0.713 0.556 0.986
F 0.767 0.174 0.523
F 0.249 0.805 0.476
F 0.499 0.049 0.268
F 0.275 0.935 0.029
F 0.061 0.805 0.755
O 0.753 0.109 0.975
F 0.540 0.521 0.278
Energy 14.87 meV per atom.

O14: a 5.533, b 5.825, c 9.558, α 76.2, β 86.3, γ 71.5
F 0.213 0.321 0.488
F 0.507 0.941 0.717
Fe 0.745 0.137 0.744
Fe 0.054 0.287 0.970
Fe 0.245 0.861 0.257
Fe 0.870 0.431 0.378
Ni 0.968 0.727 0.020
Ni 0.424 0.679 0.875
Ni 0.594 0.312 0.131
Fe 0.127 0.572 0.624
Ni 0.497 0.002 0.500
F 0.785 0.685 0.512
F 0.976 0.689 0.233
F 0.952 0.177 0.238
O 0.282 0.450 0.015
F 0.021 0.303 0.757
F 0.477 0.459 0.730
O 0.741 0.544 0.988
F 0.747 0.182 0.520
F 0.249 0.820 0.483
F 0.487 0.057 0.283
F 0.249 0.917 0.019
F 0.040 0.815 0.778
F 0.737 0.077 0.979
F 0.521 0.544 0.270
Energy 16.26 meV per atom.

O15: a 5.542, b 5.842, c 9.418, α 78.6, β 87.5, γ 71.4
F 0.213 0.326 0.494
F 0.504 0.954 0.725
Ni 0.742 0.146 0.742
Fe 0.135 0.232 0.954
Fe 0.244 0.865 0.246
Fe 0.864 0.428 0.389
Fe 0.982 0.737 0.027
Ni 0.406 0.699 0.872
Fe 0.593 0.299 0.131
Ni 0.125 0.581 0.621
Ni 0.490 0.001 0.506
F 0.786 0.690 0.521
F 0.975 0.683 0.249
F 0.932 0.184 0.240
O 0.283 0.450 0.013
F 0.991 0.327 0.752
F 0.463 0.467 0.725
F 0.754 0.539 0.975
F 0.742 0.182 0.528
F 0.242 0.825 0.480
F 0.485 0.046 0.288
O 0.265 0.897 0.025
F 0.036 0.819 0.766
F 0.731 0.071 0.962
F 0.526 0.538 0.277
Energy 16.98 meV per atom.

O16: a 5.738, b 5.716, c 9.262, α 78.3, β 86.7, γ 70.5
F 0.218 0.339 0.483
F 0.516 0.962 0.729
Ni 0.773 0.129 0.742
Fe 0.999 0.284 0.975
Fe 0.245 0.841 0.263
Ni 0.888 0.435 0.383
Fe 0.947 0.701 0.992
Ni 0.395 0.706 0.860
Fe 0.596 0.304 0.140
Ni 0.129 0.588 0.634
Fe 0.504 0.011 0.504
F 0.804 0.697 0.510
F 0.995 0.670 0.220
F 0.968 0.184 0.240
F 0.286 0.411 0.010
F 0.011 0.316 0.756
F 0.479 0.459 0.722
O 0.687 0.554 0.991
F 0.769 0.187 0.523
F 0.251 0.828 0.485
F 0.494 0.044 0.274
F 0.232 0.920 0.027
O 0.047 0.801 0.786
F 0.725 0.076 0.969
F 0.550 0.540 0.290
Energy 17.14 meV per atom.

O17: a 5.590, b 5.861, c 9.227, α 78.5, β 87.4, γ 72.1
F 0.221 0.297 0.487
F 0.525 0.953 0.732
Ni 0.762 0.152 0.740
Ni 0.022 0.262 0.994
Ni 0.230 0.873 0.256
Fe 0.883 0.404 0.357
Fe 0.927 0.737 0.015
Ni 0.418 0.693 0.867
Fe 0.610 0.315 0.156
Fe 0.132 0.563 0.619
Fe 0.510 0.984 0.503
F 0.786 0.668 0.507
F 0.992 0.690 0.236
O 0.979 0.189 0.213
F 0.275 0.442 0.013
F 0.019 0.319 0.768
F 0.479 0.465 0.725
O 0.714 0.552 0.993
F 0.758 0.176 0.525
F 0.231 0.822 0.480
F 0.495 0.045 0.269
F 0.246 0.907 0.019
F 0.048 0.820 0.777
F 0.743 0.101 0.964
F 0.504 0.559 0.293
Energy 20.31 meV per atom.

O18: a 5.577, b 5.774, c 9.625, α 76.6, β 85.7, γ 70.6
F 0.195 0.314 0.475
F 0.524 0.949 0.731
Ni 0.761 0.149 0.741
Fe 0.130 0.284 0.929
Ni 0.238 0.859 0.266
Ni 0.859 0.427 0.377
Fe 0.980 0.739 0.031
Fe 0.425 0.684 0.863
Ni 0.600 0.296 0.137
Fe 0.107 0.562 0.621
Fe 0.491 0.003 0.500
F 0.766 0.683 0.500
F 0.987 0.686 0.245
F 0.940 0.182 0.244
O 0.293 0.465 0.017
O 0.992 0.323 0.756
F 0.463 0.461 0.721
F 0.756 0.533 0.997
F 0.745 0.183 0.526
F 0.233 0.809 0.477
F 0.476 0.049 0.275
F 0.259 0.930 0.050
F 0.039 0.809 0.777
F 0.723 0.072 0.980
F 0.528 0.539 0.271
Energy 23.13 meV per atom.

O19: a 5.651, b 5.912, c 9.202, α 79.1, β 88.3, γ 69.8
F 0.207 0.318 0.484
F 0.532 0.976 0.725
Ni 0.794 0.130 0.738
Ni 0.018 0.250 0.000
Fe 0.197 0.871 0.269
Ni 0.871 0.429 0.366
Ni 0.979 0.740 0.001
Fe 0.401 0.723 0.836
Fe 0.588 0.288 0.156
Fe 0.132 0.571 0.637
Fe 0.508 0.004 0.500
F 0.794 0.680 0.507
F 0.968 0.680 0.221
O 0.940 0.201 0.216
F 0.273 0.412 0.021
F 0.035 0.307 0.778
F 0.509 0.446 0.724
F 0.723 0.579 0.975
F 0.769 0.183 0.516
F 0.250 0.810 0.496
F 0.470 0.034 0.277
F 0.252 0.902 0.026
O 0.049 0.803 0.788
F 0.748 0.092 0.971
F 0.504 0.558 0.281
Energy 25.10 meV per atom.

O20: a 5.613, b 5.931, c 9.139, α 79.9, β 88.7, γ 70.3
F 0.207 0.321 0.491
F 0.514 0.968 0.716
Fe 0.794 0.121 0.733
Fe 0.029 0.254 0.997
Ni 0.214 0.870 0.265
Fe 0.869 0.430 0.367
Ni 0.980 0.745 0.003
Fe 0.409 0.708 0.844
Fe 0.605 0.280 0.163
Ni 0.129 0.574 0.631
Ni 0.495 1.000 0.499
F 0.793 0.682 0.516
F 0.970 0.692 0.226
O 0.960 0.202 0.211
F 0.294 0.430 0.022
F 0.026 0.323 0.777
F 0.495 0.436 0.718
F 0.719 0.591 0.979
F 0.749 0.181 0.503
F 0.238 0.824 0.488
F 0.479 0.026 0.281
F 0.256 0.893 0.036
O 0.054 0.799 0.785
F 0.737 0.082 0.975
F 0.496 0.556 0.282
Energy 25.39 meV per atom.

## Every temperature

Canonical Monte Carlo (mchammer), cooling 16 boxes of 4×4×4 cells with 1600 shared sites, for about 146 kept sweeps at each temperature. Energies are from the lowest ordering in DFT, and ± is the standard error over the boxes. Vibrations are left out. The random limit, as the mean of 60 random fillings of one box, has 59.37 meV per atom (its height over that ordering's fitted energy varies by ± 2.95 over refits), and an entropy of 0.4884 k per atom, from which the rest is integrated. Its error grows on cooling, and can take it below zero
| T (K) | Energy (meV/atom) | Heat capacity (k per shared site) | Entropy (k/atom) | Free energy (meV/atom) |
| --- | --- | --- | --- | --- |
| 40000 | 55.82 ± 0.09 | 0.001 ± 0.000 | 0.4879 | −1626.02 |
| 16000 | 50.68 ± 0.09 | 0.006 ± 0.000 | 0.4853 | −618.46 |
| 9000 | 44.71 ± 0.09 | 0.017 ± 0.001 | 0.4793 | −327.02 |
| 6000 | 38.56 ± 0.08 | 0.033 ± 0.001 | 0.4694 | −204.13 |
| 4000 | 31.06 ± 0.06 | 0.061 ± 0.002 | 0.4513 | −124.49 |
| 3000 | 25.28 ± 0.06 | 0.081 ± 0.003 | 0.4317 | −86.32 |
| 2400 | 20.80 ± 0.06 | 0.093 ± 0.005 | 0.4122 | −64.45 |
| 2000 | 17.51 ± 0.06 | 0.108 ± 0.004 | 0.3947 | −50.52 |
| 1700 | 14.64 ± 0.04 | 0.117 ± 0.004 | 0.3766 | −40.53 |
| 1595 | 13.40 ± 0.03 | 0.126 ± 0.003 | 0.3679 | −37.16 |
| 1534 | 12.73 ± 0.05 | 0.136 ± 0.004 | 0.3629 | −35.24 |
| 1450 | 11.65 ± 0.04 | 0.152 ± 0.004 | 0.3545 | −32.64 |
| 1411 | 11.03 ± 0.06 | 0.174 ± 0.006 | 0.3494 | −31.46 |
| 1350 | 10.10 ± 0.07 | 0.197 ± 0.008 | 0.3416 | −29.64 |
| 1289 | 8.93 ± 0.06 | 0.220 ± 0.007 | 0.3313 | −27.87 |
| 1227 | 7.62 ± 0.10 | 0.240 ± 0.010 | 0.3192 | −26.13 |
| 1200 | 6.94 ± 0.10 | 0.252 ± 0.010 | 0.3128 | −25.40 |
| 1166 | 6.14 ± 0.08 | 0.259 ± 0.016 | 0.3049 | −24.49 |
| 1104 | 4.78 ± 0.07 | 0.255 ± 0.027 | 0.2910 | −22.90 |
| 1050 | 3.62 ± 0.10 | 0.182 ± 0.010 | 0.2785 | −21.57 |
| 982 | 2.50 ± 0.10 | 0.168 ± 0.012 | 0.2656 | −19.98 |
| 900 | 1.07 ± 0.08 | 0.093 ± 0.008 | 0.2479 | −18.16 |
| 780 | 0.19 ± 0.07 | 0.083 ± 0.011 | 0.2358 | −15.66 |
| 680 | −0.54 ± 0.04 | 0.068 ± 0.008 | 0.2241 | −13.67 |
| 600 | −1.07 ± 0.02 | 0.063 ± 0.003 | 0.2144 | −12.16 |
| 520 | −1.54 ± 0.03 | 0.070 ± 0.002 | 0.2047 | −10.71 |
| 450 | −2.03 ± 0.03 | 0.092 ± 0.003 | 0.1928 | −9.51 |
| 390 | −2.53 ± 0.02 | 0.101 ± 0.004 | 0.1791 | −8.55 |
| 340 | −3.02 ± 0.02 | 0.118 ± 0.005 | 0.1634 | −7.81 |
| 300 | −3.46 ± 0.01 | 0.126 ± 0.005 | 0.1472 | −7.27 |
| 260 | −3.92 ± 0.01 | 0.130 ± 0.007 | 0.1281 | −6.79 |
| 225 | −4.36 ± 0.01 | 0.158 ± 0.007 | 0.1071 | −6.43 |
| 195 | −4.71 ± 0.01 | 0.139 ± 0.007 | 0.0873 | −6.18 |
| 170 | −5.03 ± 0.01 | 0.135 ± 0.009 | 0.0673 | −6.01 |
| 145 | −5.30 ± 0.01 | 0.114 ± 0.008 | 0.0475 | −5.89 |
| 125 | −5.48 ± 0.01 | 0.066 ± 0.005 | 0.0316 | −5.82 |
| 105 | −5.62 ± 0.01 | 0.037 ± 0.005 | 0.0172 | −5.78 |
| 90 | −5.67 ± 0.01 | 0.019 ± 0.003 | 0.0112 | −5.76 |
| 75 | −5.71 ± 0.00 | 0.012 ± 0.004 | 0.0058 | −5.75 |
| 62 | −5.72 ± 0.00 | 0.003 ± 0.002 | 0.0037 | −5.74 |
| 50 | −5.72 ± 0.00 | 0.000 ± 0.000 | 0.0030 | −5.74 |
| 40 | −5.72 ± 0.00 | 0.000 ± 0.000 | 0.0030 | −5.73 |

Order of O/F in those boxes. α is the Warren–Cowley parameter of a shell, with its number of neighbours: negative where unlike neighbours are commoner than by chance. The strongest wave's share of the occupations' variance, and the correlation beyond a quarter of the box along each axis (a root mean square), are near 0 without long-range order. Both leave out the order that comes from each element's preference for kinds of site, which the next table has, so they are also 0 in a crystal that is fully ordered in that way
| T (K) | α at 2.95 Å (12) | α at 3.84 Å (0.375) | Strongest wave | Far along a | Far along b | Far along c |
| --- | --- | --- | --- | --- | --- | --- |
| 40000 | −0.004 | 0.044 | 0.049 | 0.04 | 0.03 | 0.03 |
| 16000 | −0.007 | 0.122 | 0.049 | 0.04 | 0.04 | 0.03 |
| 9000 | −0.010 | 0.254 | 0.049 | 0.03 | 0.04 | 0.04 |
| 6000 | −0.009 | 0.376 | 0.050 | 0.04 | 0.04 | 0.04 |
| 4000 | −0.008 | 0.528 | 0.051 | 0.04 | 0.04 | 0.04 |
| 3000 | −0.008 | 0.674 | 0.052 | 0.04 | 0.04 | 0.04 |
| 2400 | −0.008 | 0.773 | 0.053 | 0.04 | 0.04 | 0.05 |
| 2000 | −0.008 | 0.842 | 0.055 | 0.05 | 0.05 | 0.05 |
| 1700 | −0.009 | 0.894 | 0.063 | 0.06 | 0.06 | 0.05 |
| 1595 | −0.011 | 0.915 | 0.067 | 0.07 | 0.06 | 0.06 |
| 1534 | −0.012 | 0.924 | 0.073 | 0.08 | 0.07 | 0.06 |
| 1450 | −0.013 | 0.940 | 0.081 | 0.10 | 0.09 | 0.07 |
| 1411 | −0.015 | 0.945 | 0.095 | 0.11 | 0.10 | 0.07 |
| 1350 | −0.016 | 0.953 | 0.114 | 0.14 | 0.13 | 0.09 |
| 1289 | −0.020 | 0.963 | 0.139 | 0.18 | 0.17 | 0.10 |
| 1227 | −0.023 | 0.970 | 0.186 | 0.23 | 0.22 | 0.13 |
| 1200 | −0.025 | 0.973 | 0.209 | 0.27 | 0.26 | 0.15 |
| 1166 | −0.028 | 0.978 | 0.243 | 0.31 | 0.30 | 0.16 |
| 1104 | −0.032 | 0.983 | 0.272 | 0.37 | 0.37 | 0.16 |
| 1050 | −0.036 | 0.988 | 0.295 | 0.43 | 0.43 | 0.15 |
| 982 | −0.040 | 0.992 | 0.318 | 0.48 | 0.48 | 0.13 |
| 900 | −0.044 | 0.997 | 0.356 | 0.54 | 0.54 | 0.14 |
| 780 | −0.046 | 0.998 | 0.364 | 0.56 | 0.56 | 0.14 |
| 680 | −0.047 | 1.000 | 0.371 | 0.57 | 0.57 | 0.14 |
| 600 | −0.047 | 1.000 | 0.374 | 0.57 | 0.57 | 0.14 |
| 520 | −0.048 | 1.000 | 0.374 | 0.57 | 0.57 | 0.14 |
| 450 | −0.048 | 1.000 | 0.375 | 0.57 | 0.57 | 0.14 |
| 390 | −0.048 | 1.000 | 0.375 | 0.57 | 0.57 | 0.14 |
| 340 | −0.048 | 1.000 | 0.375 | 0.57 | 0.57 | 0.14 |
| 300 | −0.048 | 1.000 | 0.375 | 0.57 | 0.57 | 0.14 |
| 260 | −0.048 | 1.000 | 0.375 | 0.57 | 0.57 | 0.14 |
| 225 | −0.048 | 1.000 | 0.375 | 0.57 | 0.57 | 0.14 |
| 195 | −0.048 | 1.000 | 0.375 | 0.57 | 0.57 | 0.14 |
| 170 | −0.048 | 1.000 | 0.375 | 0.57 | 0.57 | 0.14 |
| 145 | −0.048 | 1.000 | 0.375 | 0.57 | 0.57 | 0.14 |
| 125 | −0.048 | 1.000 | 0.375 | 0.57 | 0.57 | 0.14 |
| 105 | −0.048 | 1.000 | 0.375 | 0.57 | 0.57 | 0.14 |
| 90 | −0.048 | 1.000 | 0.375 | 0.57 | 0.57 | 0.14 |
| 75 | −0.048 | 1.000 | 0.375 | 0.57 | 0.57 | 0.14 |
| 62 | −0.048 | 1.000 | 0.375 | 0.57 | 0.57 | 0.14 |
| 50 | −0.048 | 1.000 | 0.375 | 0.57 | 0.57 | 0.14 |
| 40 | −0.048 | 1.000 | 0.375 | 0.57 | 0.57 | 0.14 |

Order of Fe/Ni in those boxes. α is the Warren–Cowley parameter of a shell, with its number of neighbours: negative where unlike neighbours are commoner than by chance. The strongest wave's share of the occupations' variance, and the correlation beyond a quarter of the box along each axis (a root mean square), are near 0 without long-range order. Both leave out the order that comes from each element's preference for kinds of site, which the next table has, so they are also 0 in a crystal that is fully ordered in that way
| T (K) | α at 2.91 Å (0.444) | α at 2.92 Å (0.222) | α at 3.06 Å (0.222) | α at 3.09 Å (0.444) | α at 3.10 Å (0.222) | Strongest wave | Far along a | Far along b | Far along c |
| --- | --- | --- | --- | --- | --- | --- | --- | --- | --- |
| 40000 | 0.000 | −0.004 | −0.001 | 0.001 | 0.003 | 0.056 | 0.04 | 0.05 | 0.05 |
| 16000 | −0.007 | −0.004 | 0.002 | −0.003 | −0.006 | 0.056 | 0.05 | 0.04 | 0.04 |
| 9000 | 0.001 | 0.000 | 0.019 | −0.006 | −0.014 | 0.056 | 0.04 | 0.04 | 0.05 |
| 6000 | 0.005 | 0.009 | −0.010 | −0.004 | −0.018 | 0.056 | 0.05 | 0.04 | 0.04 |
| 4000 | 0.007 | 0.004 | 0.005 | −0.011 | −0.034 | 0.056 | 0.05 | 0.05 | 0.05 |
| 3000 | 0.006 | −0.008 | −0.002 | −0.019 | −0.022 | 0.056 | 0.05 | 0.04 | 0.05 |
| 2400 | 0.006 | 0.011 | 0.008 | −0.014 | −0.039 | 0.057 | 0.05 | 0.05 | 0.05 |
| 2000 | 0.003 | 0.018 | 0.026 | −0.015 | −0.040 | 0.056 | 0.04 | 0.05 | 0.04 |
| 1700 | 0.008 | 0.032 | 0.005 | −0.028 | −0.060 | 0.056 | 0.05 | 0.04 | 0.05 |
| 1595 | −0.003 | 0.035 | 0.016 | −0.027 | −0.058 | 0.055 | 0.04 | 0.04 | 0.05 |
| 1534 | −0.005 | 0.029 | 0.023 | −0.026 | −0.055 | 0.056 | 0.04 | 0.04 | 0.04 |
| 1450 | 0.000 | 0.038 | 0.021 | −0.029 | −0.058 | 0.055 | 0.05 | 0.04 | 0.05 |
| 1411 | −0.006 | 0.036 | 0.022 | −0.034 | −0.064 | 0.055 | 0.04 | 0.04 | 0.05 |
| 1350 | −0.004 | 0.039 | 0.029 | −0.031 | −0.061 | 0.055 | 0.05 | 0.04 | 0.05 |
| 1289 | −0.005 | 0.044 | 0.038 | −0.033 | −0.060 | 0.055 | 0.05 | 0.04 | 0.05 |
| 1227 | −0.005 | 0.040 | 0.044 | −0.038 | −0.063 | 0.055 | 0.05 | 0.04 | 0.04 |
| 1200 | −0.011 | 0.043 | 0.045 | −0.040 | −0.066 | 0.055 | 0.05 | 0.04 | 0.05 |
| 1166 | −0.008 | 0.043 | 0.039 | −0.037 | −0.062 | 0.056 | 0.05 | 0.05 | 0.05 |
| 1104 | −0.021 | 0.053 | 0.055 | −0.042 | −0.063 | 0.056 | 0.05 | 0.05 | 0.04 |
| 1050 | −0.018 | 0.048 | 0.054 | −0.047 | −0.060 | 0.057 | 0.05 | 0.05 | 0.05 |
| 982 | −0.027 | 0.060 | 0.066 | −0.048 | −0.066 | 0.060 | 0.06 | 0.05 | 0.05 |
| 900 | −0.045 | 0.073 | 0.081 | −0.049 | −0.061 | 0.063 | 0.06 | 0.06 | 0.05 |
| 780 | −0.051 | 0.090 | 0.106 | −0.056 | −0.057 | 0.070 | 0.07 | 0.07 | 0.05 |
| 680 | −0.060 | 0.120 | 0.140 | −0.073 | −0.044 | 0.079 | 0.09 | 0.08 | 0.05 |
| 600 | −0.072 | 0.145 | 0.185 | −0.078 | −0.025 | 0.090 | 0.10 | 0.10 | 0.05 |
| 520 | −0.079 | 0.182 | 0.229 | −0.085 | −0.005 | 0.105 | 0.13 | 0.12 | 0.06 |
| 450 | −0.090 | 0.230 | 0.280 | −0.103 | 0.035 | 0.123 | 0.16 | 0.15 | 0.06 |
| 390 | −0.097 | 0.291 | 0.368 | −0.123 | 0.087 | 0.138 | 0.18 | 0.18 | 0.07 |
| 340 | −0.103 | 0.350 | 0.434 | −0.124 | 0.153 | 0.159 | 0.21 | 0.21 | 0.08 |
| 300 | −0.108 | 0.409 | 0.512 | −0.132 | 0.240 | 0.178 | 0.25 | 0.24 | 0.08 |
| 260 | −0.093 | 0.488 | 0.606 | −0.132 | 0.327 | 0.197 | 0.28 | 0.28 | 0.09 |
| 225 | −0.080 | 0.580 | 0.700 | −0.121 | 0.452 | 0.216 | 0.31 | 0.31 | 0.09 |
| 195 | −0.066 | 0.658 | 0.780 | −0.109 | 0.566 | 0.233 | 0.34 | 0.34 | 0.10 |
| 170 | −0.054 | 0.747 | 0.858 | −0.091 | 0.685 | 0.250 | 0.37 | 0.37 | 0.10 |
| 145 | −0.034 | 0.828 | 0.921 | −0.073 | 0.795 | 0.265 | 0.40 | 0.40 | 0.11 |
| 125 | −0.029 | 0.894 | 0.958 | −0.051 | 0.879 | 0.277 | 0.42 | 0.42 | 0.11 |
| 105 | −0.019 | 0.952 | 0.985 | −0.031 | 0.946 | 0.287 | 0.44 | 0.44 | 0.11 |
| 90 | −0.016 | 0.973 | 0.993 | −0.023 | 0.972 | 0.291 | 0.44 | 0.44 | 0.11 |
| 75 | −0.013 | 0.993 | 0.999 | −0.016 | 0.993 | 0.294 | 0.45 | 0.45 | 0.11 |
| 62 | −0.014 | 0.997 | 1.000 | −0.014 | 0.997 | 0.295 | 0.45 | 0.45 | 0.11 |
| 50 | −0.012 | 1.000 | 1.000 | −0.012 | 1.000 | 0.295 | 0.45 | 0.45 | 0.11 |
| 40 | −0.012 | 1.000 | 1.000 | −0.012 | 1.000 | 0.295 | 0.45 | 0.45 | 0.11 |

The three sizes side by side, as 2×2×2 / 4×4×2 / 4×4×4 cells, with about 2667 / 364 / 146 kept sweeps at each temperature. A larger box whose energy stays above a smaller one's may have fallen out of equilibrium, and its entropy is then too high
| T (K) | Energy (meV/atom) | Heat capacity (k per shared site) | Strongest wave of O/F |
| --- | --- | --- | --- |
| 40000 | 55.37 / 55.72 / 55.82 | 0.00 / 0.00 / 0.00 | 0.19 / 0.09 / 0.05 |
| 16000 | 50.26 / 50.89 / 50.68 | 0.01 / 0.01 / 0.01 | 0.19 / 0.09 / 0.05 |
| 9000 | 44.29 / 44.64 / 44.71 | 0.02 / 0.02 / 0.02 | 0.19 / 0.09 / 0.05 |
| 6000 | 37.93 / 38.54 / 38.56 | 0.03 / 0.04 / 0.03 | 0.19 / 0.09 / 0.05 |
| 4000 | 30.51 / 30.89 / 31.06 | 0.06 / 0.06 / 0.06 | 0.19 / 0.09 / 0.05 |
| 3000 | 24.69 / 25.21 / 25.28 | 0.08 / 0.08 / 0.08 | 0.20 / 0.09 / 0.05 |
| 2400 | 20.35 / 20.88 / 20.80 | 0.10 / 0.09 / 0.09 | 0.20 / 0.09 / 0.05 |
| 2000 | 16.82 / 17.47 / 17.51 | 0.12 / 0.11 / 0.11 | 0.21 / 0.09 / 0.06 |
| 1700 | 13.49 / 14.47 / 14.64 | 0.15 / 0.12 / 0.12 | 0.24 / 0.10 / 0.06 |
| 1595 | 12.02 / 13.32 / 13.40 | 0.17 / 0.13 / 0.13 | 0.26 / 0.11 / 0.07 |
| 1534 | 11.13 / 12.68 / 12.73 | 0.18 / 0.14 / 0.14 | 0.27 / 0.11 / 0.07 |
| 1450 | 9.75 / 11.58 / 11.65 | 0.19 / 0.15 / 0.15 | 0.30 / 0.12 / 0.08 |
| 1411 | 9.10 / 10.99 / 11.03 | 0.20 / 0.17 / 0.17 | 0.31 / 0.14 / 0.09 |
| 1350 | 7.81 / 10.08 / 10.10 | 0.21 / 0.19 / 0.20 | 0.34 / 0.15 / 0.11 |
| 1289 | 6.77 / 8.98 / 8.93 | 0.24 / 0.23 / 0.22 | 0.37 / 0.18 / 0.14 |
| 1227 | 5.67 / 7.60 / 7.62 | 0.23 / 0.26 / 0.24 | 0.40 / 0.23 / 0.19 |
| 1200 | 4.94 / 6.99 / 6.94 | 0.23 / 0.26 / 0.25 | 0.42 / 0.26 / 0.21 |
| 1166 | 4.28 / 6.12 / 6.14 | 0.22 / 0.30 / 0.26 | 0.44 / 0.30 / 0.24 |
| 1104 | 3.17 / 4.69 / 4.78 | 0.20 / 0.28 / 0.26 | 0.48 / 0.38 / 0.27 |
| 1050 | 2.09 / 3.33 / 3.62 | 0.16 / 0.23 / 0.18 | 0.51 / 0.44 / 0.30 |
| 982 | 1.27 / 2.05 / 2.50 | 0.13 / 0.17 / 0.17 | 0.54 / 0.50 / 0.32 |
| 900 | 0.62 / 1.15 / 1.07 | 0.09 / 0.14 / 0.09 | 0.55 / 0.53 / 0.36 |
| 780 | −0.25 / −0.08 / 0.19 | 0.06 / 0.07 / 0.08 | 0.57 / 0.56 / 0.36 |
| 680 | −0.69 / −0.68 / −0.54 | 0.06 / 0.06 / 0.07 | 0.57 / 0.57 / 0.37 |
| 600 | −1.12 / −1.07 / −1.07 | 0.06 / 0.06 / 0.06 | 0.57 / 0.57 / 0.37 |
| 520 | −1.61 / −1.57 / −1.54 | 0.07 / 0.08 / 0.07 | 0.57 / 0.57 / 0.37 |
| 450 | −2.11 / −2.06 / −2.03 | 0.09 / 0.08 / 0.09 | 0.57 / 0.57 / 0.37 |
| 390 | −2.62 / −2.56 / −2.53 | 0.11 / 0.10 / 0.10 | 0.57 / 0.57 / 0.38 |
| 340 | −3.10 / −3.04 / −3.02 | 0.12 / 0.12 / 0.12 | 0.57 / 0.57 / 0.38 |
| 300 | −3.53 / −3.48 / −3.46 | 0.13 / 0.13 / 0.13 | 0.57 / 0.57 / 0.37 |
| 260 | −4.00 / −3.91 / −3.92 | 0.14 / 0.15 / 0.13 | 0.57 / 0.57 / 0.37 |
| 225 | −4.43 / −4.36 / −4.36 | 0.15 / 0.14 / 0.16 | 0.57 / 0.57 / 0.37 |
| 195 | −4.80 / −4.73 / −4.71 | 0.15 / 0.14 / 0.14 | 0.57 / 0.57 / 0.38 |
| 170 | −5.11 / −5.04 / −5.03 | 0.13 / 0.14 / 0.13 | 0.57 / 0.57 / 0.38 |
| 145 | −5.39 / −5.31 / −5.30 | 0.12 / 0.10 / 0.11 | 0.57 / 0.57 / 0.37 |
| 125 | −5.58 / −5.49 / −5.48 | 0.08 / 0.10 / 0.07 | 0.57 / 0.57 / 0.37 |
| 105 | −5.68 / −5.62 / −5.62 | 0.04 / 0.06 / 0.04 | 0.57 / 0.57 / 0.37 |
| 90 | −5.71 / −5.70 / −5.67 | 0.01 / 0.02 / 0.02 | 0.57 / 0.57 / 0.37 |
| 75 | −5.72 / −5.71 / −5.71 | 0.00 / 0.01 / 0.01 | 0.57 / 0.57 / 0.37 |
| 62 | −5.72 / −5.72 / −5.72 | 0.00 / 0.00 / 0.00 | 0.57 / 0.57 / 0.37 |
| 50 | −5.72 / −5.72 / −5.72 | 0.00 / 0.00 / 0.00 | 0.57 / 0.57 / 0.37 |
| 40 | −5.72 / −5.72 / −5.72 | 0.00 / 0.00 / 0.00 | 0.57 / 0.57 / 0.37 |
